# A search for hops corrected by DFT for F1-1: Mg5Sn4O2F14

Its self-consistent runs
| Program | Functional | Cutoff (eV) | Cell | Å³/atom | k-points | Energy (eV) | Pressure (GPa) | Largest force (eV/Å) |
| --- | --- | --- | --- | --- | --- | --- | --- | --- |
| VASP | r2scan+rvv10 (charge -2) | 600 | Mg20Sn15O8F56 | 13.826 | 1 | −948.91907 | 1.627 | 0.6458 |
| VASP | r2scan+rvv10 (charge -2) | 600 | Mg20Sn15O8F56 | 13.826 | 1 | −948.99700 | 1.364 | 0.7202 |
| VASP | r2scan+rvv10 (charge -2) | 600 | Mg20Sn15O8F56 | 13.826 | 1 | −949.12410 | 1.400 | 0.1541 |
| VASP | r2scan+rvv10 (charge -2) | 600 | Mg20Sn15O8F56 | 13.826 | 1 | −948.80245 | 1.614 | 0.6911 |
| VASP | r2scan+rvv10 (charge -2) | 600 | Mg20Sn15O8F56 | 13.826 | 1 | −948.96127 | 1.345 | 0.1628 |
| VASP | r2scan+rvv10 (charge -2) | 600 | Mg20Sn15O8F56 | 13.826 | 1 | −948.97922 | 1.397 | 0.0900 |
| VASP | r2scan+rvv10 (charge -2) | 600 | Mg20Sn15O8F56 | 13.826 | 1 | −948.69806 | 2.068 | 0.8717 |
| VASP | r2scan+rvv10 (charge -2) | 600 | Mg20Sn15O8F56 | 13.826 | 1 | −948.87463 | 1.803 | 0.1793 |
| VASP | r2scan+rvv10 (charge -2) | 600 | Mg20Sn15O8F56 | 13.826 | 1 | −945.31130 | 2.166 | 1.5933 |
| VASP | r2scan+rvv10 (charge -2) | 600 | Mg20Sn15O8F56 | 13.826 | 1 | −946.29581 | 1.277 | 0.6990 |
| VASP | r2scan+rvv10 (charge -2) | 600 | Mg20Sn15O8F56 | 13.826 | 1 | −946.58182 | 1.134 | 0.6775 |
| VASP | r2scan+rvv10 (charge -2) | 600 | Mg20Sn15O8F56 | 13.826 | 1 | −946.78714 | 1.312 | 0.5102 |
| VASP | r2scan+rvv10 (charge -2) | 600 | Mg20Sn15O8F56 | 13.826 | 1 | −946.91080 | 1.238 | 0.1946 |
| VASP | r2scan+rvv10 (charge -2) | 600 | Mg20Sn15O8F56 | 13.826 | 1 | −946.90585 | 1.253 | 0.3168 |
| VASP | r2scan+rvv10 (charge -2) | 600 | Mg20Sn15O8F56 | 13.826 | 1 | −946.94337 | 1.186 | 0.0921 |
| VASP | r2scan+rvv10 (charge -2) | 600 | Mg20Sn15O8F56 | 13.826 | 1 | −947.27938 | 2.191 | 2.8842 |
| VASP | r2scan+rvv10 (charge -2) | 600 | Mg20Sn15O8F56 | 13.826 | 1 | −946.77224 | 2.218 | 2.8239 |
| VASP | r2scan+rvv10 (charge -2) | 600 | Mg20Sn15O8F56 | 13.826 | 1 | −946.32880 | 2.301 | 2.3279 |
| VASP | r2scan+rvv10 (charge -2) | 600 | Mg20Sn15O8F56 | 13.826 | 1 | −946.36535 | 2.220 | 1.8397 |
| VASP | r2scan+rvv10 (charge -2) | 600 | Mg20Sn15O8F56 | 13.826 | 1 | −946.41933 | 2.206 | 1.7214 |
| VASP | r2scan+rvv10 (charge -2) | 600 | Mg20Sn15O8F56 | 13.826 | 1 | −946.57092 | 2.223 | 1.6966 |
| VASP | r2scan+rvv10 (charge -2) | 600 | Mg20Sn15O8F56 | 13.826 | 1 | −946.90383 | 2.262 | 1.6625 |
| VASP | r2scan+rvv10 (charge -2) | 600 | Mg20Sn15O8F56 | 13.826 | 1 | −947.45714 | 2.372 | 0.5246 |
| VASP | r2scan+rvv10 (charge -2) | 600 | Mg20Sn15O8F56 | 13.826 | 1 | −947.59711 | 2.210 | 0.5657 |
| VASP | r2scan+rvv10 (charge -2) | 600 | Mg20Sn15O8F56 | 13.826 | 1 | −947.62919 | 2.170 | 0.6556 |
| VASP | r2scan+rvv10 (charge -2) | 600 | Mg20Sn15O8F56 | 13.826 | 1 | −947.80187 | 2.014 | 0.4809 |
